# A comparison of methods: Rb3Cu2SeBr3

The nominal charges in Rb3Cu2SeBr3 are Rb +1, Cu +1, Se -2 and Br -1.

VASP's OUTCAR for polymorph S1, relaxed in r2SCAN+D3(BJ)
  FREE ENERGIE OF THE ION-ELECTRON SYSTEM (eV)
  ---------------------------------------------------
  free  energy   TOTEN  =      -550.54419496 eV
  energy  without entropy=     -550.54419496  energy(sigma->0) =     -550.54419496
 Edisp (eV)   -4.37809
  in kB      -0.13631    -0.31920     0.87140    -0.00214     0.00051    -0.02473
  external pressure =        0.14 kB  Pullay stress =        0.00 kB
 VOLUME and BASIS-vectors are now :
 -----------------------------------------------------------------------------
  energy-cutoff  :      600.00
  volume of cell :     1186.54
      direct lattice vectors                 reciprocal lattice vectors
     4.770009555  0.000046842  0.000131971     0.209643043  0.000005508  0.005146653
    -0.000168614  6.844533130 -0.000457063    -0.000001435  0.146102004  0.000012423
    -0.892199735 -0.003098943 36.342742681    -0.000000761  0.000001837  0.027515791
  length of vectors
     4.770009557  6.844533147 36.353692736     0.209706208  0.146102004  0.027515791

VASP's OUTCAR for polymorph S1, relaxed in r2SCAN+D4
  FREE ENERGIE OF THE ION-ELECTRON SYSTEM (eV)
  ---------------------------------------------------
  free  energy   TOTEN  =      -548.82114497 eV
  energy  without entropy=     -548.82114497  energy(sigma->0) =     -548.82114497
  Edisp (eV):   -2.60594
  in kB      -2.18151    -2.36204    -1.27753    -0.00308     0.00048    -0.01349
  external pressure =       -1.94 kB  Pullay stress =        0.00 kB
 VOLUME and BASIS-vectors are now :
 -----------------------------------------------------------------------------
  energy-cutoff  :      600.00
  volume of cell :     1204.98
      direct lattice vectors                 reciprocal lattice vectors
     4.800858977 -0.000068948  0.004388265     0.208291542  0.000010528  0.004940280
    -0.000336148  6.877176138 -0.000482390     0.000002077  0.145408520  0.000012853
    -0.865609351 -0.003213658 36.495730210    -0.000025045  0.000001921  0.027399872
  length of vectors
     4.800860983  6.877176163 36.505994212     0.208350122  0.145408521  0.027399883

VASP's OUTCAR for polymorph S1, relaxed in r2SCAN+rVV10
  FREE ENERGIE OF THE ION-ELECTRON SYSTEM (eV)
  ---------------------------------------------------
  free  energy   TOTEN  =      -536.65089826 eV
  energy  without entropy=     -536.65089826  energy(sigma->0) =     -536.65089826
  in kB      -2.10950    -2.34533    -1.17965    -0.00615    -0.00713    -0.00841
  external pressure =       -1.88 kB  Pullay stress =        0.00 kB
 VOLUME and BASIS-vectors are now :
 -----------------------------------------------------------------------------
  energy-cutoff  :      600.00
  volume of cell :     1186.74
      direct lattice vectors                 reciprocal lattice vectors
     4.774637706 -0.000000000 -0.000000000     0.209439975  0.000007207  0.005157263
    -0.000235542  6.845453052 -0.000000000     0.000000000  0.146082369  0.000002680
    -0.894069987 -0.000666229 36.308796731     0.000000000  0.000000000  0.027541535
  length of vectors
     4.774637706  6.845453056 36.319802886     0.209503461  0.146082369  0.027541535

VASP's OUTCAR for polymorph S3, relaxed in r2SCAN+D3(BJ)
  FREE ENERGIE OF THE ION-ELECTRON SYSTEM (eV)
  ---------------------------------------------------
  free  energy   TOTEN  =      -550.48195791 eV
  energy  without entropy=     -550.48195791  energy(sigma->0) =     -550.48195791
 Edisp (eV)   -4.37981
  in kB      -2.01058    -2.23568    -1.32655     0.03679     0.07227     0.03592
  external pressure =       -1.86 kB  Pullay stress =        0.00 kB
 VOLUME and BASIS-vectors are now :
 -----------------------------------------------------------------------------
  energy-cutoff  :      600.00
  volume of cell :     1186.41
      direct lattice vectors                 reciprocal lattice vectors
     4.827241496  0.000190772 -0.000072216     0.207157857  0.000004278  0.013898037
    -0.000222241  6.831447597  0.001209649    -0.000005621  0.146379916  0.010975415
    -2.413574967 -2.697572706 35.976488409     0.000000416 -0.000004922  0.027795590
  length of vectors
     4.827241500  6.831447708 36.158124410     0.207623537  0.146790802  0.027795591

VASP's OUTCAR for polymorph S3, relaxed in r2SCAN+D4
  FREE ENERGIE OF THE ION-ELECTRON SYSTEM (eV)
  ---------------------------------------------------
  free  energy   TOTEN  =      -548.75368496 eV
  energy  without entropy=     -548.75368496  energy(sigma->0) =     -548.75368496
  Edisp (eV):   -2.61153
  in kB      -0.95996    -1.21225    -0.24867    -0.00251     0.06167    -0.03409
  external pressure =       -0.81 kB  Pullay stress =        0.00 kB
 VOLUME and BASIS-vectors are now :
 -----------------------------------------------------------------------------
  energy-cutoff  :      600.00
  volume of cell :     1201.07
      direct lattice vectors                 reciprocal lattice vectors
     4.851060504 -0.000331859 -0.000459212     0.206141807  0.000029470  0.013869702
    -0.000963056  6.859722099 -0.000261489     0.000011011  0.145778920  0.010971404
    -2.428059085 -2.716225314 36.093387764     0.000002623  0.000001057  0.027706162
  length of vectors
     4.851060537  6.859722171 36.276796870     0.206607875  0.146191195  0.027706162

VASP's OUTCAR for polymorph S3, relaxed in r2SCAN+rVV10
  FREE ENERGIE OF THE ION-ELECTRON SYSTEM (eV)
  ---------------------------------------------------
  free  energy   TOTEN  =      -536.59146632 eV
  energy  without entropy=     -536.59146632  energy(sigma->0) =     -536.59146632
  in kB      -1.46420    -1.74889    -0.77299    -0.00612    -0.02271     0.03003
  external pressure =       -1.33 kB  Pullay stress =        0.00 kB
 VOLUME and BASIS-vectors are now :
 -----------------------------------------------------------------------------
  energy-cutoff  :      600.00
  volume of cell :     1180.64
      direct lattice vectors                 reciprocal lattice vectors
     4.829893411 -0.000004286  0.000494271     0.207045333 -0.000001297 -0.013939520
     0.000497415  6.823804408  0.006753221     0.000001246  0.146556609 -0.010903753
     2.411972583  2.665349849 35.825063968    -0.000002857 -0.000027627  0.027915666
  length of vectors
     4.829893436  6.823807767 36.004956741     0.207514048  0.146961667  0.027915680

VASP's OUTCAR for polymorph S4, relaxed in r2SCAN+D3(BJ)
  FREE ENERGIE OF THE ION-ELECTRON SYSTEM (eV)
  ---------------------------------------------------
  free  energy   TOTEN  =      -550.24201999 eV
  energy  without entropy=     -550.24201999  energy(sigma->0) =     -550.24201999
 Edisp (eV)   -4.51034
  in kB      -2.15175    -2.35185    -1.18414    -0.07323    -0.01203    -0.01832
  external pressure =       -1.90 kB  Pullay stress =        0.00 kB
 VOLUME and BASIS-vectors are now :
 -----------------------------------------------------------------------------
  energy-cutoff  :      600.00
  volume of cell :     1164.82
      direct lattice vectors                 reciprocal lattice vectors
     4.715569043 -0.000743239  0.000698212     0.212062946 -0.003232631  0.000190912
     0.103665546  6.800542481  0.000120843     0.000025194  0.147046951 -0.013623075
     0.018596785  3.365114399 36.322950143    -0.000004076 -0.000000427  0.027530845
  length of vectors
     4.715569153  6.801332560 36.478501173     0.212087669  0.147676655  0.027530845

VASP's OUTCAR for polymorph S4, relaxed in r2SCAN+D4
  FREE ENERGIE OF THE ION-ELECTRON SYSTEM (eV)
  ---------------------------------------------------
  free  energy   TOTEN  =      -548.47777584 eV
  energy  without entropy=     -548.47777584  energy(sigma->0) =     -548.47777584
  Edisp (eV):   -2.67013
  in kB      -2.77444    -2.99135    -2.01619    -0.04100    -0.00614     0.00288
  external pressure =       -2.59 kB  Pullay stress =        0.00 kB
 VOLUME and BASIS-vectors are now :
 -----------------------------------------------------------------------------
  energy-cutoff  :      600.00
  volume of cell :     1193.65
      direct lattice vectors                 reciprocal lattice vectors
     4.791532013  0.008944515 -0.000058839     0.208708310 -0.003637306  0.000223739
     0.119299232  6.845315884 -0.001030106    -0.000272874  0.146088010 -0.013572418
     0.019911766  3.381144946 36.392873153     0.000000330  0.000004129  0.027477524
  length of vectors
     4.791540362  6.846355448 36.549606755     0.208740122  0.146717387  0.027477524

VASP's OUTCAR for polymorph S4, relaxed in r2SCAN+rVV10
  FREE ENERGIE OF THE ION-ELECTRON SYSTEM (eV)
  ---------------------------------------------------
  free  energy   TOTEN  =      -536.34467443 eV
  energy  without entropy=     -536.34467443  energy(sigma->0) =     -536.34467443
  in kB      -2.75687    -3.03666    -1.85386    -0.05155    -0.01919    -0.00860
  external pressure =       -2.55 kB  Pullay stress =        0.00 kB
 VOLUME and BASIS-vectors are now :
 -----------------------------------------------------------------------------
  energy-cutoff  :      600.00
  volume of cell :     1167.83
      direct lattice vectors                 reciprocal lattice vectors
     4.729052789 -0.000000000  0.000000000     0.211458836 -0.003262445  0.000222431
     0.105034932  6.807951563  0.000000000     0.000000000  0.146887062 -0.013639356
     0.013810046  3.368212770 36.273477247    -0.000000000 -0.000000000  0.027568352
  length of vectors
     4.729052789  6.808761768 36.429523735     0.211484119  0.147518951  0.027568352

VASP's OUTCAR for polymorph S5, relaxed in r2SCAN+D3(BJ)
  FREE ENERGIE OF THE ION-ELECTRON SYSTEM (eV)
  ---------------------------------------------------
  free  energy   TOTEN  =      -550.25436544 eV
  energy  without entropy=     -550.25436544  energy(sigma->0) =     -550.25436544
 Edisp (eV)   -4.51279
  in kB       0.95468     0.75932     1.91993     0.09633     0.08581     0.09129
  external pressure =        1.21 kB  Pullay stress =        0.00 kB
 VOLUME and BASIS-vectors are now :
 -----------------------------------------------------------------------------
  energy-cutoff  :      600.00
  volume of cell :     1163.14
      direct lattice vectors                 reciprocal lattice vectors
     4.716208163  0.019781410  0.006970426     0.212004004  0.005874343  0.004129098
    -0.188640922  6.805739681  0.003241177    -0.000634209  0.146911417  0.012186740
    -0.622307163 -3.008182831 36.231325568    -0.000040730 -0.000014273  0.027598541
  length of vectors
     4.716254799  6.808354317 36.361317118     0.212125565  0.147417378  0.027598575

VASP's OUTCAR for polymorph S5, relaxed in r2SCAN+D4
  FREE ENERGIE OF THE ION-ELECTRON SYSTEM (eV)
  ---------------------------------------------------
  free  energy   TOTEN  =      -548.51569061 eV
  energy  without entropy=     -548.51569061  energy(sigma->0) =     -548.51569061
  Edisp (eV):   -2.65005
  in kB      -1.96816    -2.22465    -1.26045     0.10476     0.11335     0.02863
  external pressure =       -1.82 kB  Pullay stress =        0.00 kB
 VOLUME and BASIS-vectors are now :
 -----------------------------------------------------------------------------
  energy-cutoff  :      600.00
  volume of cell :     1198.59
      direct lattice vectors                 reciprocal lattice vectors
     4.814555469 -0.006567652 -0.000585668     0.207713557  0.006978163  0.004461981
    -0.230779297  6.868823524  0.000944890     0.000200092  0.145590378  0.012238619
    -0.676269163 -3.045909723 36.245140307     0.000003351 -0.000003683  0.027589659
  length of vectors
     4.814559984  6.872699366 36.379185009     0.207878633  0.146104011  0.027589659

VASP's OUTCAR for polymorph S5, relaxed in r2SCAN+rVV10
  FREE ENERGIE OF THE ION-ELECTRON SYSTEM (eV)
  ---------------------------------------------------
  free  energy   TOTEN  =      -536.34687046 eV
  energy  without entropy=     -536.34687046  energy(sigma->0) =     -536.34687046
  in kB      -3.10854    -3.29129    -2.41716     0.06759     0.12495    -0.01556
  external pressure =       -2.94 kB  Pullay stress =        0.00 kB
 VOLUME and BASIS-vectors are now :
 -----------------------------------------------------------------------------
  energy-cutoff  :      600.00
  volume of cell :     1187.20
      direct lattice vectors                 reciprocal lattice vectors
     4.798485424 -0.043290189  0.007777520     0.208435272  0.004863019  0.004745436
    -0.158789107  6.852124463 -0.047364230     0.001299279  0.146048364  0.011300810
    -0.757557745 -2.789103565 36.132657136    -0.000043162  0.000190400  0.027689587
  length of vectors
     4.798686997  6.854127735 36.248060694     0.208545992  0.146490686  0.027690275

VASP's OUTCAR for polymorph S7, relaxed in r2SCAN+D3(BJ)
  FREE ENERGIE OF THE ION-ELECTRON SYSTEM (eV)
  ---------------------------------------------------
  free  energy   TOTEN  =      -550.24843846 eV
  energy  without entropy=     -550.24843846  energy(sigma->0) =     -550.24843846
 Edisp (eV)   -4.47207
  in kB      -2.64340    -3.10509    -1.84261    -0.01016     0.06319     0.01585
  external pressure =       -2.53 kB  Pullay stress =        0.00 kB
 VOLUME and BASIS-vectors are now :
 -----------------------------------------------------------------------------
  energy-cutoff  :      600.00
  volume of cell :     1170.34
      direct lattice vectors                 reciprocal lattice vectors
     4.736342377 -0.000055265  0.001232691     0.211134989 -0.002941778 -0.006293581
     0.094828862  6.802401950  0.001673467     0.000005171  0.147010091 -0.013276135
     1.128532301  3.280497621 36.326241203    -0.000007165 -0.000006673  0.027529134
  length of vectors
     4.736342537  6.803063104 36.491520245     0.211249253  0.147608342  0.027529136

VASP's OUTCAR for polymorph S7, relaxed in r2SCAN+D4
  FREE ENERGIE OF THE ION-ELECTRON SYSTEM (eV)
  ---------------------------------------------------
  free  energy   TOTEN  =      -548.49540888 eV
  energy  without entropy=     -548.49540888  energy(sigma->0) =     -548.49540888
  Edisp (eV):   -2.66312
  in kB      -2.35789    -2.79442    -1.76758    -0.07160     0.03017     0.05183
  external pressure =       -2.31 kB  Pullay stress =        0.00 kB
 VOLUME and BASIS-vectors are now :
 -----------------------------------------------------------------------------
  energy-cutoff  :      600.00
  volume of cell :     1188.75
      direct lattice vectors                 reciprocal lattice vectors
     4.768381299 -0.006195416  0.006667674     0.209720414 -0.002664637 -0.006510173
     0.086668422  6.835746830 -0.005936184     0.000208312  0.146275813 -0.013058776
     1.173390033  3.254011608 36.468015078    -0.000038311  0.000024298  0.027420354
  length of vectors
     4.768389986  6.836298807 36.631701564     0.209838354  0.146857715  0.027420392

VASP's OUTCAR for polymorph S7, relaxed in r2SCAN+rVV10
  FREE ENERGIE OF THE ION-ELECTRON SYSTEM (eV)
  ---------------------------------------------------
  free  energy   TOTEN  =      -536.35682289 eV
  energy  without entropy=     -536.35682289  energy(sigma->0) =     -536.35682289
  in kB      -1.56372    -1.98980    -0.78910     0.03901     0.04772    -0.08023
  external pressure =       -1.45 kB  Pullay stress =        0.00 kB
 VOLUME and BASIS-vectors are now :
 -----------------------------------------------------------------------------
  energy-cutoff  :      600.00
  volume of cell :     1166.77
      direct lattice vectors                 reciprocal lattice vectors
     4.740553672  0.012000469 -0.000775119     0.210937989  0.003496635  0.006217224
    -0.112198425  6.795741533 -0.015330996    -0.000370281  0.147176445  0.013999352
    -1.010512161 -3.448145395 36.223934950     0.000004357  0.000062364  0.027612115
  length of vectors
     4.740568925  6.796684964 36.401707443     0.211058559  0.147841215  0.027612185

VASP's OUTCAR for polymorph S6, relaxed in r2SCAN+D3(BJ)
  FREE ENERGIE OF THE ION-ELECTRON SYSTEM (eV)
  ---------------------------------------------------
  free  energy   TOTEN  =      -550.19308184 eV
  energy  without entropy=     -550.19308184  energy(sigma->0) =     -550.19308184
 Edisp (eV)   -4.65318
  in kB      -0.44038    -0.44361    -0.41328    -0.02151    -0.01549    -0.01270
  external pressure =       -0.43 kB  Pullay stress =        0.00 kB
 VOLUME and BASIS-vectors are now :
 -----------------------------------------------------------------------------
  energy-cutoff  :      600.00
  volume of cell :     1139.29
      direct lattice vectors                 reciprocal lattice vectors
     4.491363969 -0.004846971  0.001830576     0.222650608 -0.001559366 -0.006815589
     0.047700009  6.824576510 -0.003165343     0.000160107  0.146525867 -0.004857175
     1.146388505  1.230841082 37.168433641    -0.000010952  0.000012555  0.026904473
  length of vectors
     4.491366958  6.824743940 37.206473035     0.222760358  0.146606437  0.026904478

VASP's OUTCAR for polymorph S6, relaxed in r2SCAN+D4
  FREE ENERGIE OF THE ION-ELECTRON SYSTEM (eV)
  ---------------------------------------------------
  free  energy   TOTEN  =      -548.37434553 eV
  energy  without entropy=     -548.37434553  energy(sigma->0) =     -548.37434553
  Edisp (eV):   -2.78584
  in kB      -2.08131    -1.92098    -1.06214     0.09300    -0.04246     0.05277
  external pressure =       -1.69 kB  Pullay stress =        0.00 kB
 VOLUME and BASIS-vectors are now :
 -----------------------------------------------------------------------------
  energy-cutoff  :      600.00
  volume of cell :     1155.59
      direct lattice vectors                 reciprocal lattice vectors
     4.524133779  0.004062305 -0.001948619     0.221035611 -0.001872998 -0.006638398
     0.058037482  6.860565693 -0.003234602    -0.000132957  0.145759426 -0.004822321
     1.128600373  1.232772526 37.230653508     0.000011557  0.000012566  0.026858821
  length of vectors
     4.524136022  6.860811937 37.268150310     0.221143206  0.145839236  0.026858827

VASP's OUTCAR for polymorph S6, relaxed in r2SCAN+rVV10
  FREE ENERGIE OF THE ION-ELECTRON SYSTEM (eV)
  ---------------------------------------------------
  free  energy   TOTEN  =      -536.28366073 eV
  energy  without entropy=     -536.28366073  energy(sigma->0) =     -536.28366073
  in kB      -2.04440    -1.78960    -0.89127     0.15471    -0.04335     0.07329
  external pressure =       -1.58 kB  Pullay stress =        0.00 kB
 VOLUME and BASIS-vectors are now :
 -----------------------------------------------------------------------------
  energy-cutoff  :      600.00
  volume of cell :     1144.15
      direct lattice vectors                 reciprocal lattice vectors
     4.512504769 -0.002171832 -0.004245358     0.221598999 -0.001780172 -0.006970909
     0.055041920  6.839514545  0.003116471     0.000065813  0.146210885 -0.004843916
     1.176013812  1.227617983 37.070934391     0.000025372 -0.000012495  0.026974920
  length of vectors
     4.512507289  6.839736730 37.109893977     0.221715762  0.146291116  0.026974935

VASP's OUTCAR for polymorph S15, relaxed in r2SCAN+D3(BJ)
  FREE ENERGIE OF THE ION-ELECTRON SYSTEM (eV)
  ---------------------------------------------------
  free  energy   TOTEN  =      -550.20403223 eV
  energy  without entropy=     -550.20403223  energy(sigma->0) =     -550.20403223
 Edisp (eV)   -4.45796
  in kB      -1.86521    -2.05617    -1.18538     0.05530    -0.00911    -0.01555
  external pressure =       -1.70 kB  Pullay stress =        0.00 kB
 VOLUME and BASIS-vectors are now :
 -----------------------------------------------------------------------------
  energy-cutoff  :      600.00
  volume of cell :     1178.73
      direct lattice vectors                 reciprocal lattice vectors
     4.715714545 -0.002990339  0.001785617     0.212058516  0.006793203  0.007216628
    -0.220779898  6.896514833 -0.004318765     0.000090881  0.145005455  0.002825786
    -1.210860219 -0.705562491 36.244941678    -0.000010436  0.000016943  0.027590038
  length of vectors
     4.715715831  6.900049222 36.272025008     0.212289994  0.145033014  0.027590045

VASP's OUTCAR for polymorph S15, relaxed in r2SCAN+D4
  FREE ENERGIE OF THE ION-ELECTRON SYSTEM (eV)
  ---------------------------------------------------
  free  energy   TOTEN  =      -548.46158490 eV
  energy  without entropy=     -548.46158490  energy(sigma->0) =     -548.46158490
  Edisp (eV):   -2.66179
  in kB      -3.00801    -3.23743    -2.38835     0.02805    -0.02686     0.02265
  external pressure =       -2.88 kB  Pullay stress =        0.00 kB
 VOLUME and BASIS-vectors are now :
 -----------------------------------------------------------------------------
  energy-cutoff  :      600.00
  volume of cell :     1198.76
      direct lattice vectors                 reciprocal lattice vectors
     4.748550428 -0.007897566 -0.002385436     0.210605872  0.006967530  0.007368424
    -0.229441363  6.936266934 -0.000942755     0.000241170  0.144178120  0.002747444
    -1.250574641 -0.691506310 36.398076421     0.000013809  0.000004191  0.027474533
  length of vectors
     4.748557594  6.940060749 36.426118172     0.210849884  0.144204497  0.027474537

VASP's OUTCAR for polymorph S15, relaxed in r2SCAN+rVV10
  FREE ENERGIE OF THE ION-ELECTRON SYSTEM (eV)
  ---------------------------------------------------
  free  energy   TOTEN  =      -536.30139315 eV
  energy  without entropy=     -536.30139315  energy(sigma->0) =     -536.30139315
  in kB      -2.31017    -2.51863    -1.69999     0.11349    -0.02789    -0.02018
  external pressure =       -2.18 kB  Pullay stress =        0.00 kB
 VOLUME and BASIS-vectors are now :
 -----------------------------------------------------------------------------
  energy-cutoff  :      600.00
  volume of cell :     1180.69
      direct lattice vectors                 reciprocal lattice vectors
     4.730785242 -0.063751385  0.001398652     0.211430030  0.003771101  0.007398731
    -0.124175569  6.900124029  0.031543405     0.001952244  0.144944493  0.003406230
    -1.251011023 -0.833253875 36.174252890    -0.000009877 -0.000126535  0.027640715
  length of vectors
     4.731214982  6.901313366 36.205467995     0.211593053  0.144997654  0.027641006

VASP's OUTCAR for polymorph S8, relaxed in r2SCAN+D3(BJ)
  FREE ENERGIE OF THE ION-ELECTRON SYSTEM (eV)
  ---------------------------------------------------
  free  energy   TOTEN  =      -550.22553620 eV
  energy  without entropy=     -550.22553620  energy(sigma->0) =     -550.22553620
 Edisp (eV)   -4.37907
  in kB      -2.75600    -2.93429    -2.08209     0.01402    -0.01166     0.04414
  external pressure =       -2.59 kB  Pullay stress =        0.00 kB
 VOLUME and BASIS-vectors are now :
 -----------------------------------------------------------------------------
  energy-cutoff  :      600.00
  volume of cell :     1187.91
      direct lattice vectors                 reciprocal lattice vectors
     4.853679398  0.000696502 -0.000519122     0.206030028  0.001621997  0.009305363
    -0.053627869  6.813905651 -0.000342124    -0.000019833  0.146759129  0.011470298
    -1.600164896 -2.807518750 35.918620750     0.000002978  0.000001421  0.027840956
  length of vectors
     4.853679475  6.814116692 36.063693735     0.206246437  0.147206692  0.027840957

VASP's OUTCAR for polymorph S8, relaxed in r2SCAN+D4
  FREE ENERGIE OF THE ION-ELECTRON SYSTEM (eV)
  ---------------------------------------------------
  free  energy   TOTEN  =      -548.48941517 eV
  energy  without entropy=     -548.48941517  energy(sigma->0) =     -548.48941517
  Edisp (eV):   -2.63455
  in kB      -1.10050    -1.37260    -0.28098     0.02729     0.00695     0.05399
  external pressure =       -0.92 kB  Pullay stress =        0.00 kB
 VOLUME and BASIS-vectors are now :
 -----------------------------------------------------------------------------
  energy-cutoff  :      600.00
  volume of cell :     1191.95
      direct lattice vectors                 reciprocal lattice vectors
     4.859377137 -0.001306094 -0.000990003     0.205790049  0.001708477  0.009319395
    -0.056500186  6.824276290 -0.003427683     0.000041736  0.146541821  0.011528357
    -1.604348390 -2.827345993 35.945399025     0.000005672  0.000014021  0.027821328
  length of vectors
     4.859377414  6.824511037 36.092097892     0.206008044  0.146994592  0.027821332

VASP's OUTCAR for polymorph S8, relaxed in r2SCAN+rVV10
  FREE ENERGIE OF THE ION-ELECTRON SYSTEM (eV)
  ---------------------------------------------------
  free  energy   TOTEN  =      -536.33902685 eV
  energy  without entropy=     -536.33902685  energy(sigma->0) =     -536.33902685
  in kB      -1.43364    -1.81726    -0.65624     0.00733     0.00990    -0.01535
  external pressure =       -1.30 kB  Pullay stress =        0.00 kB
 VOLUME and BASIS-vectors are now :
 -----------------------------------------------------------------------------
  energy-cutoff  :      600.00
  volume of cell :     1177.29
      direct lattice vectors                 reciprocal lattice vectors
     4.849524342  0.001487407  0.010975591     0.206183069  0.001729085  0.009805219
    -0.056623936  6.800423504 -0.008527665    -0.000070798  0.147063311  0.011351726
    -1.674534031 -2.756310803 35.697975843    -0.000063409  0.000034599  0.028012490
  length of vectors
     4.849536990  6.800664587 35.843364696     0.206423327  0.147500793  0.028012583

VASP's OUTCAR for polymorph S22, relaxed in r2SCAN+D3(BJ)
  FREE ENERGIE OF THE ION-ELECTRON SYSTEM (eV)
  ---------------------------------------------------
  free  energy   TOTEN  =      -550.04536072 eV
  energy  without entropy=     -550.04536072  energy(sigma->0) =     -550.04536072
 Edisp (eV)   -4.40585
  in kB      -0.48941    -0.86938     0.42955    -0.00632     0.01192    -0.03383
  external pressure =       -0.31 kB  Pullay stress =        0.00 kB
 VOLUME and BASIS-vectors are now :
 -----------------------------------------------------------------------------
  energy-cutoff  :      600.00
  volume of cell :     1175.65
      direct lattice vectors                 reciprocal lattice vectors
     4.886990129  0.001613672 -0.004846477     0.204612259 -0.003155169 -0.013824800
     0.104090613  6.779243411 -0.006614462    -0.000048550  0.147509987  0.000159224
     2.396903785 -0.037512582 35.483642480     0.000027938  0.000027066  0.028180141
  length of vectors
     4.886992799  6.780045710 35.564525002     0.205103039  0.147510081  0.028180168

VASP's OUTCAR for polymorph S22, relaxed in r2SCAN+D4
  FREE ENERGIE OF THE ION-ELECTRON SYSTEM (eV)
  ---------------------------------------------------
  free  energy   TOTEN  =      -548.33237528 eV
  energy  without entropy=     -548.33237528  energy(sigma->0) =     -548.33237528
  Edisp (eV):   -2.60510
  in kB       0.46699     0.42211     1.29121    -0.03319    -0.01494     0.01772
  external pressure =        0.73 kB  Pullay stress =        0.00 kB
 VOLUME and BASIS-vectors are now :
 -----------------------------------------------------------------------------
  energy-cutoff  :      600.00
  volume of cell :     1199.75
      direct lattice vectors                 reciprocal lattice vectors
     4.910529830  0.002931988 -0.001589777     0.203641429 -0.003179780 -0.013846903
     0.106412022  6.829449686 -0.003340192    -0.000087400  0.146426087  0.000088449
     2.432216646 -0.020157819 35.774366097     0.000009041  0.000013530  0.027952369
  length of vectors
     4.910530962  6.830279474 35.856956840     0.204136423  0.146426140  0.027952374

VASP's OUTCAR for polymorph S22, relaxed in r2SCAN+rVV10
  FREE ENERGIE OF THE ION-ELECTRON SYSTEM (eV)
  ---------------------------------------------------
  free  energy   TOTEN  =      -536.15639088 eV
  energy  without entropy=     -536.15639088  energy(sigma->0) =     -536.15639088
  in kB      -2.87309    -3.03047    -1.78625    -0.09908     0.04821     0.05912
  external pressure =       -2.56 kB  Pullay stress =        0.00 kB
 VOLUME and BASIS-vectors are now :
 -----------------------------------------------------------------------------
  energy-cutoff  :      600.00
  volume of cell :     1188.81
      direct lattice vectors                 reciprocal lattice vectors
     4.906305340 -0.060657418  0.002301748     0.203832634  0.000541461 -0.014031794
    -0.018015461  6.814924874  0.001274258     0.001814167  0.146741548  0.000046428
     2.447848887 -0.041512656 35.557035217    -0.000013260 -0.000005294  0.028124736
  length of vectors
     4.906680824  6.814948805 35.641218286     0.204315754  0.146752769  0.028124740

VASP's OUTCAR for polymorph S9, relaxed in r2SCAN+D3(BJ)
  FREE ENERGIE OF THE ION-ELECTRON SYSTEM (eV)
  ---------------------------------------------------
  free  energy   TOTEN  =      -550.30542571 eV
  energy  without entropy=     -550.30542571  energy(sigma->0) =     -550.30542571
 Edisp (eV)   -4.43216
  in kB      -1.50284    -1.72698    -0.62159    -0.03661    -0.01244    -0.05675
  external pressure =       -1.28 kB  Pullay stress =        0.00 kB
 VOLUME and BASIS-vectors are now :
 -----------------------------------------------------------------------------
  energy-cutoff  :      600.00
  volume of cell :     1177.34
      direct lattice vectors                 reciprocal lattice vectors
     4.736774355  0.000340308  0.000637742     0.211113425  0.000584045  0.004929544
    -0.018897589  6.834382532 -0.000416914    -0.000010586  0.146319002  0.000549217
    -0.848821068 -0.136570545 36.367925037    -0.000003702  0.000001667  0.027496677
  length of vectors
     4.736774410  6.834408672 36.378085714     0.211171778  0.146320033  0.027496677

VASP's OUTCAR for polymorph S9, relaxed in r2SCAN+D4
  FREE ENERGIE OF THE ION-ELECTRON SYSTEM (eV)
  ---------------------------------------------------
  free  energy   TOTEN  =      -548.57099055 eV
  energy  without entropy=     -548.57099055  energy(sigma->0) =     -548.57099055
  Edisp (eV):   -2.64529
  in kB      -0.54793    -0.81272     0.36832    -0.03377    -0.01534    -0.04597
  external pressure =       -0.33 kB  Pullay stress =        0.00 kB
 VOLUME and BASIS-vectors are now :
 -----------------------------------------------------------------------------
  energy-cutoff  :      600.00
  volume of cell :     1191.70
      direct lattice vectors                 reciprocal lattice vectors
     4.767737695 -0.007529595  0.002707701     0.209741808  0.000929079  0.004827381
    -0.030363402  6.857226162 -0.000503704     0.000229999  0.145832620  0.000549469
    -0.838337312 -0.136016453 36.450559948    -0.000015577  0.000001946  0.027434070
  length of vectors
     4.767744409  6.857293404 36.460452966     0.209799411  0.145833837  0.027434074

VASP's OUTCAR for polymorph S9, relaxed in r2SCAN+rVV10
  FREE ENERGIE OF THE ION-ELECTRON SYSTEM (eV)
  ---------------------------------------------------
  free  energy   TOTEN  =      -536.40848970 eV
  energy  without entropy=     -536.40848970  energy(sigma->0) =     -536.40848970
  in kB       0.41525     0.10502     1.15068    -0.04557    -0.02252    -0.08074
  external pressure =        0.56 kB  Pullay stress =        0.00 kB
 VOLUME and BASIS-vectors are now :
 -----------------------------------------------------------------------------
  energy-cutoff  :      600.00
  volume of cell :     1172.36
      direct lattice vectors                 reciprocal lattice vectors
     4.737400782  0.005013527  0.004574069     0.211080350  0.000818323  0.005177638
    -0.026621086  6.825700375  0.006481653    -0.000155701  0.146503858  0.000681574
    -0.888630832 -0.169608469 36.254237286    -0.000026603 -0.000026296  0.027582208
  length of vectors
     4.737405643  6.825755365 36.265522924     0.211145428  0.146505526  0.027582233

VASP's OUTCAR for polymorph S19, relaxed in r2SCAN+D3(BJ)
  FREE ENERGIE OF THE ION-ELECTRON SYSTEM (eV)
  ---------------------------------------------------
  free  energy   TOTEN  =      -550.18358270 eV
  energy  without entropy=     -550.18358270  energy(sigma->0) =     -550.18358270
 Edisp (eV)   -4.42445
  in kB      -2.38398    -2.57390    -1.68162     0.05954    -0.09231     0.01397
  external pressure =       -2.21 kB  Pullay stress =        0.00 kB
 VOLUME and BASIS-vectors are now :
 -----------------------------------------------------------------------------
  energy-cutoff  :      600.00
  volume of cell :     1181.83
      direct lattice vectors                 reciprocal lattice vectors
     4.814056590  0.000000000  0.000000000     0.207725020  0.006384554  0.010050581
    -0.209528979  6.817142230 -0.000000000    -0.000000000  0.146689033  0.000642915
    -1.737528908 -0.157832526 36.011441407    -0.000000000  0.000000000  0.027768952
  length of vectors
     4.814056590  6.820361470 36.053679840     0.208066000  0.146690442  0.027768952

VASP's OUTCAR for polymorph S19, relaxed in r2SCAN+D4
  FREE ENERGIE OF THE ION-ELECTRON SYSTEM (eV)
  ---------------------------------------------------
  free  energy   TOTEN  =      -548.45894134 eV
  energy  without entropy=     -548.45894134  energy(sigma->0) =     -548.45894134
  Edisp (eV):   -2.61541
  in kB      -3.12665    -3.41678    -2.54148     0.01348    -0.05010     0.07293
  external pressure =       -3.03 kB  Pullay stress =        0.00 kB
 VOLUME and BASIS-vectors are now :
 -----------------------------------------------------------------------------
  energy-cutoff  :      600.00
  volume of cell :     1209.23
      direct lattice vectors                 reciprocal lattice vectors
     4.857037863 -0.000000000 -0.000000000     0.205886803  0.008697540  0.009904054
    -0.291439801  6.898917482 -0.000000000     0.000000000  0.144950277  0.001178362
    -1.723573812 -0.293370612 36.087517084     0.000000000  0.000000000  0.027710413
  length of vectors
     4.857037863  6.905070570 36.129844482     0.206308297  0.144955067  0.027710413

VASP's OUTCAR for polymorph S19, relaxed in r2SCAN+rVV10
  FREE ENERGIE OF THE ION-ELECTRON SYSTEM (eV)
  ---------------------------------------------------
  free  energy   TOTEN  =      -536.26898830 eV
  energy  without entropy=     -536.26898830  energy(sigma->0) =     -536.26898830
  in kB      -3.17512    -3.58948    -2.53184     0.04951    -0.02485     0.05496
  external pressure =       -3.10 kB  Pullay stress =        0.00 kB
 VOLUME and BASIS-vectors are now :
 -----------------------------------------------------------------------------
  energy-cutoff  :      600.00
  volume of cell :     1197.55
      direct lattice vectors                 reciprocal lattice vectors
     4.836147007 -0.046613424 -0.001507321     0.206843642  0.006685860  0.009693391
    -0.224447814  6.892037816  0.035735716     0.001399510  0.145129330  0.002162711
    -1.667388478 -0.519468657 35.938072132     0.000007284 -0.000144032  0.027823900
  length of vectors
     4.836371880  6.895784156 35.980481662     0.207178558  0.145152190  0.027824274

VASP's OUTCAR for RbBr, relaxed in r2SCAN+D3(BJ)
  FREE ENERGIE OF THE ION-ELECTRON SYSTEM (eV)
  ---------------------------------------------------
  free  energy   TOTEN  =       -33.58919766 eV
  energy  without entropy=      -33.58919766  energy(sigma->0) =      -33.58919766
 Edisp (eV)   -0.18851
  in kB      -0.18245    -0.18245    -0.18245    -0.00000    -0.00000     0.00000
  external pressure =       -0.18 kB  Pullay stress =        0.00 kB
 VOLUME and BASIS-vectors are now :
 -----------------------------------------------------------------------------
  energy-cutoff  :      600.00
  volume of cell :       80.91
      direct lattice vectors                 reciprocal lattice vectors
     0.000000000  3.432885303  3.432885303    -0.145650074  0.145650074  0.145650074
     3.432885303  0.000000000  3.432885303     0.145650074 -0.145650074  0.145650074
     3.432885303  3.432885303  0.000000000     0.145650074  0.145650074 -0.145650074
  length of vectors
     4.854832954  4.854832954  4.854832954     0.252273329  0.252273329  0.252273329

VASP's OUTCAR for RbBr, relaxed in r2SCAN+D4
  FREE ENERGIE OF THE ION-ELECTRON SYSTEM (eV)
  ---------------------------------------------------
  free  energy   TOTEN  =       -33.49072294 eV
  energy  without entropy=      -33.49072294  energy(sigma->0) =      -33.49072294
  Edisp (eV):   -0.08785
  in kB      -0.40505    -0.40505    -0.40505    -0.00000     0.00000     0.00000
  external pressure =       -0.41 kB  Pullay stress =        0.00 kB
 VOLUME and BASIS-vectors are now :
 -----------------------------------------------------------------------------
  energy-cutoff  :      600.00
  volume of cell :       82.17
      direct lattice vectors                 reciprocal lattice vectors
     0.000000000  3.450642940  3.450642940    -0.144900533  0.144900533  0.144900533
     3.450642940  0.000000000  3.450642940     0.144900533 -0.144900533  0.144900533
     3.450642940  3.450642940  0.000000000     0.144900533  0.144900533 -0.144900533
  length of vectors
     4.879946045  4.879946045  4.879946045     0.250975085  0.250975085  0.250975085

VASP's OUTCAR for RbBr, relaxed in r2SCAN+rVV10
  FREE ENERGIE OF THE ION-ELECTRON SYSTEM (eV)
  ---------------------------------------------------
  free  energy   TOTEN  =       -32.89904780 eV
  energy  without entropy=      -32.89904780  energy(sigma->0) =      -32.89904780
  in kB      -0.18525    -0.18525    -0.18525    -0.00000     0.00000     0.00000
  external pressure =       -0.19 kB  Pullay stress =        0.00 kB
 VOLUME and BASIS-vectors are now :
 -----------------------------------------------------------------------------
  energy-cutoff  :      600.00
  volume of cell :       80.55
      direct lattice vectors                 reciprocal lattice vectors
    -0.000000000  3.427791229  3.427791229    -0.145866526  0.145866526  0.145866526
     3.427791229  0.000000000  3.427791229     0.145866526 -0.145866526  0.145866526
     3.427791229  3.427791229  0.000000000     0.145866526  0.145866526 -0.145866526
  length of vectors
     4.847628845  4.847628845  4.847628845     0.252648235  0.252648235  0.252648235

VASP's OUTCAR for Cu3Se2, relaxed in r2SCAN+D3(BJ)
  FREE ENERGIE OF THE ION-ELECTRON SYSTEM (eV)
  ---------------------------------------------------
  free  energy   TOTEN  =      -126.44609564 eV
  energy  without entropy=     -126.39330205  energy(sigma->0) =     -126.41969884
 Edisp (eV)   -2.09703
  in kB      -6.78994    -6.78994    -5.54332     0.00000     0.00000     0.00000
  external pressure =       -6.37 kB  Pullay stress =        0.00 kB
 VOLUME and BASIS-vectors are now :
 -----------------------------------------------------------------------------
  energy-cutoff  :      600.00
  volume of cell :      169.26
      direct lattice vectors                 reciprocal lattice vectors
     0.000000000  0.000000000  4.289698163     0.000000000  0.000000000  0.233116635
     6.281580487  0.000000000  0.000000000     0.159195604  0.000000000  0.000000000
     0.000000000  6.281580487  0.000000000     0.000000000  0.159195604  0.000000000
  length of vectors
     4.289698163  6.281580487  6.281580487     0.233116635  0.159195604  0.159195604

VASP's OUTCAR for Cu3Se2, relaxed in r2SCAN+D4
  FREE ENERGIE OF THE ION-ELECTRON SYSTEM (eV)
  ---------------------------------------------------
  free  energy   TOTEN  =      -125.96868674 eV
  energy  without entropy=     -125.91555792  energy(sigma->0) =     -125.94212233
  Edisp (eV):   -1.60973
  in kB      -5.71994    -5.71994    -4.93571     0.00000     0.00000     0.00000
  external pressure =       -5.46 kB  Pullay stress =        0.00 kB
 VOLUME and BASIS-vectors are now :
 -----------------------------------------------------------------------------
  energy-cutoff  :      600.00
  volume of cell :      170.25
      direct lattice vectors                 reciprocal lattice vectors
     0.000000000  0.000000000  4.297048090     0.000000000  0.000000000  0.232717898
     6.294477515  0.000000000  0.000000000     0.158869421  0.000000000  0.000000000
     0.000000000  6.294477515  0.000000000     0.000000000  0.158869421  0.000000000
  length of vectors
     4.297048090  6.294477515  6.294477515     0.232717898  0.158869421  0.158869421

VASP's OUTCAR for Cu3Se2, relaxed in r2SCAN+rVV10
  FREE ENERGIE OF THE ION-ELECTRON SYSTEM (eV)
  ---------------------------------------------------
  free  energy   TOTEN  =      -121.79456452 eV
  energy  without entropy=     -121.74137583  energy(sigma->0) =     -121.76797017
  in kB      -6.09577    -6.09577    -5.38697     0.00000    -0.00000     0.00000
  external pressure =       -5.86 kB  Pullay stress =        0.00 kB
 VOLUME and BASIS-vectors are now :
 -----------------------------------------------------------------------------
  energy-cutoff  :      600.00
  volume of cell :      170.82
      direct lattice vectors                 reciprocal lattice vectors
     0.000000000  0.000000000  4.301952303     0.000000000  0.000000000  0.232452600
     6.301418417  0.000000000  0.000000000     0.158694429  0.000000000  0.000000000
     0.000000000  6.301418417  0.000000000     0.000000000  0.158694429  0.000000000
  length of vectors
     4.301952303  6.301418417  6.301418417     0.232452600  0.158694429  0.158694429

VASP's OUTCAR for Cu, relaxed in r2SCAN+D3(BJ)
  FREE ENERGIE OF THE ION-ELECTRON SYSTEM (eV)
  ---------------------------------------------------
  free  energy   TOTEN  =       -11.14445725 eV
  energy  without entropy=      -11.14296166  energy(sigma->0) =      -11.14370945
 Edisp (eV)   -0.29137
  in kB     -13.86825   -13.86825   -13.86825    -0.00000     0.00000     0.00000
  external pressure =      -13.87 kB  Pullay stress =        0.00 kB
 VOLUME and BASIS-vectors are now :
 -----------------------------------------------------------------------------
  energy-cutoff  :      600.00
  volume of cell :       11.13
      direct lattice vectors                 reciprocal lattice vectors
    -0.000000000  1.771993794  1.771993794    -0.282168031  0.282168031  0.282168031
     1.771993794 -0.000000000  1.771993794     0.282168031 -0.282168031  0.282168031
     1.771993794  1.771993794 -0.000000000     0.282168031  0.282168031 -0.282168031
  length of vectors
     2.505977656  2.505977656  2.505977656     0.488729366  0.488729366  0.488729366

VASP's OUTCAR for Cu, relaxed in r2SCAN+D4
  FREE ENERGIE OF THE ION-ELECTRON SYSTEM (eV)
  ---------------------------------------------------
  free  energy   TOTEN  =       -11.05715427 eV
  energy  without entropy=      -11.05565161  energy(sigma->0) =      -11.05640294
  Edisp (eV):   -0.20130
  in kB     -15.65934   -15.65934   -15.65934    -0.00000     0.00000     0.00000
  external pressure =      -15.66 kB  Pullay stress =        0.00 kB
 VOLUME and BASIS-vectors are now :
 -----------------------------------------------------------------------------
  energy-cutoff  :      600.00
  volume of cell :       11.26
      direct lattice vectors                 reciprocal lattice vectors
     0.000000000  1.779122977  1.779122977    -0.281037346  0.281037346  0.281037346
     1.779122977  0.000000000  1.779122977     0.281037346 -0.281037346  0.281037346
     1.779122977  1.779122977  0.000000000     0.281037346  0.281037346 -0.281037346
  length of vectors
     2.516059844  2.516059844  2.516059844     0.486770962  0.486770962  0.486770962

VASP's OUTCAR for Cu, relaxed in r2SCAN+rVV10
  FREE ENERGIE OF THE ION-ELECTRON SYSTEM (eV)
  ---------------------------------------------------
  free  energy   TOTEN  =       -10.54702592 eV
  energy  without entropy=      -10.54551781  energy(sigma->0) =      -10.54627187
  in kB     -15.58932   -15.58932   -15.58932    -0.00000     0.00000     0.00000
  external pressure =      -15.59 kB  Pullay stress =        0.00 kB
 VOLUME and BASIS-vectors are now :
 -----------------------------------------------------------------------------
  energy-cutoff  :      600.00
  volume of cell :       11.29
      direct lattice vectors                 reciprocal lattice vectors
     0.000000000  1.780353168  1.780353168    -0.280843155  0.280843155  0.280843155
     1.780353168  0.000000000  1.780353168     0.280843155 -0.280843155  0.280843155
     1.780353168  1.780353168 -0.000000000     0.280843155  0.280843155 -0.280843155
  length of vectors
     2.517799596  2.517799596  2.517799596     0.486434613  0.486434613  0.486434613

VASP's OUTCAR for Cu9Se5, relaxed in r2SCAN+D3(BJ)
  FREE ENERGIE OF THE ION-ELECTRON SYSTEM (eV)
  ---------------------------------------------------
  free  energy   TOTEN  =      -173.79665526 eV
  energy  without entropy=     -173.77483873  energy(sigma->0) =     -173.78574699
 Edisp (eV)   -3.05659
  in kB      -8.12216    -8.12216    -9.08796     0.00004     0.00000    -0.00000
  external pressure =       -8.44 kB  Pullay stress =        0.00 kB
 VOLUME and BASIS-vectors are now :
 -----------------------------------------------------------------------------
  energy-cutoff  :      600.00
  volume of cell :      225.31
      direct lattice vectors                 reciprocal lattice vectors
    -0.000000000  0.000000000 -5.617947533    -0.111657410 -0.000000000 -0.178000950
     4.477983150 -4.477983150 -2.808973767     0.111657410 -0.111657410 -0.000000000
    -4.477983150 -4.477983150  2.808973767    -0.111657410 -0.111657410 -0.000000000
  length of vectors
     5.617947533  6.927842363  6.927842363     0.210123096  0.157907423  0.157907423

VASP's OUTCAR for Cu9Se5, relaxed in r2SCAN+D4
  FREE ENERGIE OF THE ION-ELECTRON SYSTEM (eV)
  ---------------------------------------------------
  free  energy   TOTEN  =      -173.07528308 eV
  energy  without entropy=     -173.05342589  energy(sigma->0) =     -173.06435449
  Edisp (eV):   -2.31349
  in kB      -8.59041    -8.59041    -9.56200     0.00003     0.00000    -0.00000
  external pressure =       -8.91 kB  Pullay stress =        0.00 kB
 VOLUME and BASIS-vectors are now :
 -----------------------------------------------------------------------------
  energy-cutoff  :      600.00
  volume of cell :      227.41
      direct lattice vectors                 reciprocal lattice vectors
    -0.000000000  0.000000000 -5.651600765    -0.111472916 -0.000000000 -0.176941019
     4.485394480 -4.485394480 -2.825800382     0.111472916 -0.111472916 -0.000000000
    -4.485394480 -4.485394480  2.825800382    -0.111472916 -0.111472916 -0.000000000
  length of vectors
     5.651600765  6.944254825  6.944254825     0.209127557  0.157646509  0.157646509

VASP's OUTCAR for Cu9Se5, relaxed in r2SCAN+rVV10
  FREE ENERGIE OF THE ION-ELECTRON SYSTEM (eV)
  ---------------------------------------------------
  free  energy   TOTEN  =      -167.07688823 eV
  energy  without entropy=     -167.05467831  energy(sigma->0) =     -167.06578327
  in kB      -8.39846    -8.39846    -9.38800    -0.00003     0.00000    -0.00000
  external pressure =       -8.73 kB  Pullay stress =        0.00 kB
 VOLUME and BASIS-vectors are now :
 -----------------------------------------------------------------------------
  energy-cutoff  :      600.00
  volume of cell :      227.93
      direct lattice vectors                 reciprocal lattice vectors
    -0.000000000  0.000000000 -5.647989986    -0.111310345 -0.000000000 -0.177054138
     4.491945470 -4.491945470 -2.823994993     0.111310345 -0.111310345 -0.000000000
    -4.491945470 -4.491945470  2.823994993    -0.111310345 -0.111310345 -0.000000000
  length of vectors
     5.647989986  6.951985036  6.951985036     0.209136704  0.157416600  0.157416600
